# Optical properties: K6Rb6Tl6Hg7Au7F32, polymorph S82

The nominal charges in K6Rb6Tl6Hg7Au7F32 are K +1, Rb +1, Tl +1, Hg +1, Au +1 and F -1.

Optical properties of K6Rb6Tl6Hg7Au7F32 in polymorph S82
Structure: S82 (P1), 64 atoms
Method: independent electrons in r²SCAN+rVV10, with an assumed damping of 0.1 eV
Left out: excitons, local fields (not in the ±; a field response has them), transitions that need a phonon, spin–orbit coupling in the spectrum, bands over 24 eV up, off-diagonal parts between bands
Not reliable: VASP's plasma energy along an axis with only two k-points, where symmetry can cancel the velocity, and so the anisotropy and the infrared along it
Not in the ±: the smearing and the few k-points, which can lower or raise VASP's plasma energy, in other structures often by over 10%
Not converged with the k-mesh: the plasma energy, and so the infrared

VASP, squared plasma energy along x, y, z (eV²; no gap; filling smeared by 0.2 eV; no spin)
2×2×2: 0.000, 0.000, 0.000
3×2×2: 0.035, 0.016, 0.000
4×2×2: 0.397, 0.021, 0.000
mean without 2×2×2, where symmetry cancels every velocity: 0.216, 0.019, 0.000
no free electrons' plasma edge (ε₁ is already positive at 0.1 eV) along: x, y, z

First and highest prominent peaks of the mean ε₂ between bands from 0.3 to 10 eV
2.10 eV: 3.97
3.24 eV: 4.08
6.82 eV: 2.35

Colour of reflected daylight (CIELAB)
L* 53, a* 3, b* 5

Values (of the mean spectrum of three close k-meshes; ± is their scatter, and at least the last digit; the free electrons' part leaves out the 2×2×2 mesh; the count along a₂ and a₃ wasn't varied)
Plasma energy of the free electrons, as a root mean square (eV): 0.28 ± 0.17
Greatest principal plasma energy (eV): 0.47 ± 0.31
Reflectance at 193 nm (%): 10.1 ± 0.1
Reflectance at 450 nm (%): 18.9 ± 0.6
Reflectance at 589 nm (%): 23.1 ± 0.5
Reflectance at 1550 nm (%): 15.4 ± 0.2

Wall time and hardware
Rough PBE steps, only to start the orbitals (for the spectrum), in VASP at 600 eV, 64 atoms of S82 (P1), 16 k-points, 408 bands: 6237 s on 16 CPU cores (AMD EPYC)
r²SCAN+rVV10, self-consistent (for the spectrum), in VASP at 600 eV, 64 atoms of S82 (P1), 16 k-points, 408 bands: 9327 s on 16 CPU cores (AMD EPYC)
r²SCAN+rVV10, dielectric function at the held density (for the spectrum; 2 runs of its k-mesh series together), in VASP at 600 eV, 64 atoms of S82 (P1), 8 k-points, 688 bands: 5500 s on 16 CPU cores (AMD EPYC)
r²SCAN+rVV10, dielectric function at the held density (for the spectrum), in VASP at 600 eV, 64 atoms of S82 (P1), 12 k-points, 688 bands: 4217 s on 16 CPU cores (AMD EPYC)
